# A pull to the peak of the stress for F1-1: Mg2SbP3O12

Its self-consistent runs. A gap that is reported also takes in k-points off these meshes
| Program | Functional | Cutoff (eV) | Cell | Å³/atom | k-points | Energy (eV) | Band edges on its mesh (eV) | Pressure (GPa) | Largest force (eV/Å) |
| --- | --- | --- | --- | --- | --- | --- | --- | --- | --- |
| Our DFT code | r2scan+rvv10 | 500 | Mg4Sb2P6O24 | 11.022 | 26 | −38913.99879 | 5.5650 8.7535 | 0.383 | 0.0011 |
| Our DFT code | r2scan+rvv10 | 500 | Mg4Sb2P6O24 | 11.132 | 26 | −38913.99530 | 5.4274 8.5675 | −0.593 | 0.0009 |
| Our DFT code | r2scan+rvv10 | 500 | Mg4Sb2P6O24 | 11.132 | 26 | −38913.98780 | 5.4118 8.5533 | −0.951 | 0.0020 |
| Our DFT code | r2scan+rvv10 | 500 | Mg4Sb2P6O24 | 11.021 | 26 | −38913.98427 | 5.5683 8.7488 | 0.277 | 0.0020 |
| Our DFT code | r2scan+rvv10 | 500 | Mg4Sb2P6O24 | 11.021 | 26 | −38913.98496 | 5.5644 8.7408 | 0.195 | 0.0017 |
| Our DFT code | r2scan+rvv10 | 500 | Mg4Sb2P6O24 | 11.021 | 26 | −38913.97911 | 5.5477 8.7611 | 0.521 | 0.0017 |
| Our DFT code | r2scan+rvv10 | 500 | Mg4Sb2P6O24 | 11.087 | 26 | −38914.00513 | 5.4786 8.6410 | −0.284 | 0.0013 |
| Our DFT code | r2scan+rvv10 | 500 | Mg4Sb2P6O24 | 11.086 | 26 | −38914.00513 | 5.4794 8.6419 | −0.275 | 0.0015 |
| Our DFT code | r2scan+rvv10 | 500 | Mg4Sb2P6O24 | 11.424 | 26 | −38913.85685 | 5.0430 8.2628 | −1.552 | 0.0006 |
| Our DFT code | r2scan+rvv10 | 500 | Mg4Sb2P6O24 | 11.361 | 26 | −38913.86374 | 5.1182 8.3629 | −0.974 | 0.0031 |
| Our DFT code | r2scan+rvv10 | 500 | Mg4Sb2P6O24 | 11.354 | 26 | −38913.86387 | 5.1281 8.3737 | −0.921 | 0.0010 |
| Our DFT code | r2scan+rvv10 | 500 | Mg4Sb2P6O24 | 11.705 | 26 | −38913.54084 | 4.6837 8.0984 | −0.958 | 0.0017 |
| Our DFT code | r2scan+rvv10 | 500 | Mg4Sb2P6O24 | 11.734 | 26 | −38913.54315 | 4.6489 8.0577 | −1.144 | 0.0008 |
| Our DFT code | r2scan+rvv10 | 500 | Mg4Sb2P6O24 | 11.741 | 26 | −38913.54324 | 4.6412 8.0492 | −1.178 | 0.0019 |
| Our DFT code | r2scan+rvv10 | 500 | Mg4Sb2P6O24 | 12.125 | 26 | −38913.19914 | 4.2272 7.7617 | −1.088 | 0.0080 |
| Our DFT code | r2scan+rvv10 | 500 | Mg4Sb2P6O24 | 12.162 | 26 | −38913.20626 | 4.1901 7.7258 | −1.163 | 0.0055 |
| Our DFT code | r2scan+rvv10 | 500 | Mg4Sb2P6O24 | 12.176 | 26 | −38913.20836 | 4.1763 7.7178 | −1.145 | 0.0039 |
| Our DFT code | r2scan+rvv10 | 500 | Mg4Sb2P6O24 | 12.173 | 26 | −38913.20860 | 4.1799 7.7232 | −1.115 | 0.0012 |
| Our DFT code | r2scan+rvv10 | 500 | Mg4Sb2P6O24 | 11.548 | 26 | −38913.71212 | 4.8739 8.2024 | −1.143 | 0.0009 |
| Our DFT code | r2scan+rvv10 | 500 | Mg4Sb2P6O24 | 11.542 | 26 | −38913.71226 | 4.8813 8.2094 | −1.113 | 0.0007 |
| Our DFT code | r2scan+rvv10 | 500 | Mg4Sb2P6O24 | 11.957 | 26 | −38913.37274 | 4.4030 7.8857 | −1.139 | 0.0070 |
| Our DFT code | r2scan+rvv10 | 500 | Mg4Sb2P6O24 | 11.642 | 26 | −38913.62880 | 4.7569 8.1277 | −1.163 | 0.0028 |
| Our DFT code | r2scan+rvv10 | 500 | Mg4Sb2P6O24 | 11.639 | 26 | −38913.62882 | 4.7598 8.1299 | −1.152 | 0.0100 |
